# A swap for F1-1: LiLaYGe3Se9Cl

Its self-consistent runs, the preliminary ones and those for corrections included. Energies and band edges depend on the cutoff and k-points, and different programs and functionals share no zero. A gap that is reported also takes in k-points off these meshes
| Program | Functional | Cutoff (eV) | Cell | Å³/atom | k-points | Energy (eV) | Band edges on its mesh (eV) | Pressure (GPa) | Largest force (eV/Å) |
| --- | --- | --- | --- | --- | --- | --- | --- | --- | --- |
| Our DFT code | r2scan+rvv10 | 500 | Li4La4Y4Ge12Se36Cl4 | 31.430 | 6 | −294489.58691 | 4.4632 5.1996 | −0.193 | 0.0524 |
| Our DFT code | r2scan+rvv10 | 500 | Li4La4Y4Ge12Se36Cl4 | 31.269 | 7 | −294489.61739 | 4.5488 5.3159 | −0.000 | 0.0002 |
| Our DFT code | r2scan+rvv10 | 500 | Li4La4Y4Ge12Se36Cl4 | 31.269 | 16 | −294489.62232 | 4.5484 5.3159 | −0.001 | 0.0015 |
| Our DFT code | r2scan+rvv10 | 500 | Li4La4Y4Ge12Se36Cl4 | 31.269 | 10 | −294489.62190 | 4.5465 5.3158 | −0.001 | 0.0013 |
| Our DFT code | r2scan+rvv10 | 500 | Li4Y4La4Ge12Se36Cl4 | 31.269 | 5 | −294489.58765 | 4.4933 5.3254 | 0.015 | 0.0145 |
| Our DFT code | r2scan+rvv10 (spin) | 500 | Li4Y4La4Ge12Se36Cl4 | 31.269 | 5 | −294489.58765 | 4.4933 5.3254 | 0.015 | 0.0145 |
| Our DFT code | r2scan+rvv10 | 500 | Li4Y4La4Ge12Se36Cl4 | 31.269 | 5 | −294489.55829 | 4.4907 5.3199 | 0.016 | 0.0212 |
| Our DFT code | r2scan+rvv10 (spin) | 500 | Li4Y4La4Ge12Se36Cl4 | 31.269 | 5 | −294489.55829 | 4.4907 5.3199 | 0.016 | 0.0211 |
| Our DFT code | r2scan+rvv10 | 500 | Li4La4Y4Ge12Se36Cl4 | 31.269 | 5 | −294489.43404 | 4.5860 5.3045 | −0.056 | 0.0071 |
| Our DFT code | r2scan+rvv10 (spin) | 500 | Li4La4Y4Ge12Se36Cl4 | 31.269 | 5 | −294489.43404 | 4.5860 5.3045 | −0.056 | 0.0071 |
| Our DFT code | r2scan+rvv10 (spin) | 500 | Li4La4Y4Ge12Se36Cl4 | 31.269 | 5 | −294489.43404 | 4.5860 5.3045 | −0.056 | 0.0070 |
| Our DFT code | r2scan+rvv10 | 500 | Li4La4Y4Ge12Se36Cl4 | 31.269 | 10 | −294489.62190 | 4.5465 5.3159 | −0.001 | 0.0013 |
| Our DFT code | r2scan+rvv10 | 500 | Li4La4Y4Ge12Se36Cl4 | 31.269 | 8 | −294489.62152 | 4.5411 5.3159 |  |  |
| Our DFT code | r2scan+rvv10 | 500 | Li4La4Y4Ge12Se36Cl4 | 31.269 | 5 | −294489.60870 | 4.5417 5.3159 | 0.001 | 0.0050 |
| Our DFT code | r2scan+rvv10 | 500 | Li4Y4La4Ge12Se36Cl4 | 31.269 | 10 | −294489.60056 | 4.5028 5.3254 | 0.013 | 0.0138 |
| Our DFT code | r2scan+rvv10 | 500 | Li4Y4La4Ge12Se36Cl4 | 31.269 | 14 | −294489.57149 | 4.5001 5.3199 | 0.015 | 0.0214 |
| Our DFT code | r2scan+rvv10 | 500 | Li4La4Y4Ge12Se36Cl4 | 31.269 | 5 | −294489.60870 | 4.5419 5.3168 | −0.000 | 0.0086 |
